# A search for the first reaction for S2: ErAs3O9

Its self-consistent runs, the preliminary ones and those for corrections included. Energies and band edges depend on the cutoff and k-points, and different programs and functionals share no zero
| Program | Functional | Cutoff (eV) | Cell | Å³/atom | k-points | Energy (eV) | Pressure (GPa) | Largest force (eV/Å) |
| --- | --- | --- | --- | --- | --- | --- | --- | --- |
| VASP | r2scan+rvv10 (spin) | 500 | As8O20 | 12.287 | 9 | −264.60249 |  | 0.0824 |
| VASP | r2scan+rvv10 | 600 | As8O20 | 12.138 | 6 | −264.63258 | −0.054 | 0.0322 |
| VASP | r2scan+rvv10 | 600 | As8O20 | 12.138 | 18 | −264.64078 | −0.045 | 0.0331 |
| VASP | r2scan+rvv10 (spin, 4f in the core) | 500 | Er2As2O8 | 12.832 | 9 | −174.24599 |  | 0.4614 |
| VASP | r2scan+rvv10 (4f in the core) | 600 | Er2As2O8 | 12.645 | 6 | −174.27103 | 0.006 | 0.0028 |
| VASP | r2scan+rvv10 (4f in the core) | 600 | Er2As2O8 | 12.645 | 18 | −174.27216 | 0.001 | 0.0043 |
| VASP | r2scan+rvv10 (spin) | 500 | As8O16 | 14.056 | 9 | −237.00741 |  | 0.1662 |
| VASP | r2scan+rvv10 | 600 | As8O16 | 13.370 | 6 | −237.08658 | 0.085 | 0.0132 |
| VASP | r2scan+rvv10 | 600 | As8O16 | 13.370 | 18 | −237.09270 | 0.038 | 0.0136 |
| VASP | r2scan+rvv10 (spin) | 500 | Pt6O8 | 12.548 | 6 | −360.60448 |  | 0.0000 |
| VASP | r2scan+rvv10 (spin) | 600 | Pt6O8 | 12.405 | 8 | −360.89674 | 0.152 | 0.0000 |
| VASP | r2scan+rvv10 (spin) | 600 | Pt6O8 | 12.405 | 8 | −360.89674 | 0.155 | 0.0000 |
| VASP | r2scan+rvv10 (spin) | 500 | Pt6O8 | 12.405 | 10 | −360.72692 |  | 0.0000 |
| VASP | r2scan+rvv10 | 500 | Pt6O8 | 12.405 | 10 | −360.72693 |  | 0.0000 |
| VASP | r2scan+rvv10 (spin) | 500 | Pt6O8 | 12.405 | 19 | −360.72693 |  | 0.0001 |
| VASP | r2scan+rvv10 (spin) | 500 | Pt6O8 | 12.405 | 18 | −360.72683 |  | 0.0005 |
| VASP | r2scan+rvv10 | 600 | Pt6O8 | 12.405 | 19 | −360.83041 | 0.403 | 0.0000 |
| VASP | r2scan+rvv10 (spin) | 500 | As8O12 | 16.687 | 10 | −209.26788 |  | 0.1628 |
| VASP | r2scan+rvv10 | 600 | As8O12 | 15.282 | 7 | −209.41395 | −0.103 | 0.0160 |
| VASP | r2scan+rvv10 | 600 | As8O12 | 15.282 | 29 | −209.41318 | −0.087 | 0.0164 |
| VASP | r2scan+rvv10 (spin, 4f in the core) | 500 | Er2As2O8 | 11.461 | 8 | −174.32654 |  | 0.4722 |
| VASP | r2scan+rvv10 (4f in the core) | 600 | Er2As2O8 | 11.257 | 8 | −174.37493 | −0.053 | 0.0368 |
| VASP | r2scan+rvv10 (4f in the core) | 600 | Er2As2O8 | 11.257 | 26 | −174.37508 | −0.064 | 0.0360 |
